# Inelastic neutron scattering: Rb3Li2Tl2Ag2Sb9O27, polymorph S7

The nominal charges in Rb3Li2Tl2Ag2Sb9O27 are Rb +1, Li +1, Tl +1, Ag +1, Sb +5 and O -2.

Inelastic neutron scattering of polymorph S7: peaks of a powder's coherent one-phonon spectrum at 20 K, from the learned potential's phonons, averaged over Q from 2 to 10 1/Å
A peak is a bin, 1.31 meV wide, that stands over three combined standard errors above the dip between it and any higher one. The search starts after the first bin that lies wholly above 0.1 THz, and at most the ten highest are listed.
| Energy (meV) | THz | S (fm² per meV and atom) | Standard error of S over ten batches of directions |
| --- | --- | --- | --- |
| 3.3 | 0.79 | 0.1512 | ±0.0032 |
| 7.2 | 1.74 | 0.1118 | ±0.0014 |
| 26.9 | 6.49 | 0.0277 | ±0.0008 |
| 29.5 | 7.13 | 0.0490 | ±0.0007 |
| 38.6 | 9.34 | 0.0417 | ±0.0005 |
| 42.6 | 10.29 | 0.0281 | ±0.0006 |
| 47.8 | 11.56 | 0.0329 | ±0.0005 |
| 55.7 | 13.46 | 0.0363 | ±0.0007 |
| 63.5 | 15.36 | 0.0331 | ±0.0005 |
| 75.3 | 18.21 | 0.0303 | ±0.0006 |

Limits and warnings
The bars cover the sampling alone. Incoherent scattering, absorption, scattering by several phonons and the modes' widths are left out, as is which Q and E an instrument can reach.
With the force constants interpolated between the supercell's own wave vectors, S7 has imaginary modes down to 0.33i THz, which are left out of any sum that meets them. At q = (1/4, 0, −1/4) in the conventional cell's reciprocal axes, interpolation gives 0.33i THz, and a supercell that holds that wave vector gives 0.39 THz. So that mode is an artefact of the interpolation. False softness tends to overstate the atoms' thermal motion, and makes other values that hang on the lowest modes less sure.
For Ag in S7 44% of the rms force isn't harmonic at 300 K, so that element's motion is rough from there.
No separate long-range electric term is added to the phonons, so the splitting of longitudinal from transverse optical modes is missing at Γ and rough near it.

Wall time and hardware
The phonons, the pair distributions and the neutron spectra together, in the learned potential, for S7 (45 atoms in the cell): 63 s on one H100 and 20 CPU cores, both shared with up to five other calculations.
